# A search for the first reaction for F1-1: NaTi3Al3Br4Cl18

Its self-consistent runs, the preliminary ones and those for corrections included. Energies and band edges depend on the cutoff and k-points, and different programs and functionals share no zero
| Program | Functional | Cutoff (eV) | Cell | Å³/atom | k-points | Energy (eV) | Pressure (GPa) | Largest force (eV/Å) |
| --- | --- | --- | --- | --- | --- | --- | --- | --- |
| VASP | r2scan+rvv10 (spin) | 500 | Al2Cl6 | 23.425 | 10 | −62.46462 |  | 0.0332 |
| VASP | r2scan+rvv10 | 600 | Al2Cl6 | 21.958 | 10 | −62.51105 | 0.024 | 0.0033 |
| VASP | r2scan+rvv10 | 600 | Al2Cl6 | 21.958 | 39 | −62.51158 | 0.114 | 0.0037 |
| VASP | r2scan+rvv10 (spin) | 500 | Ti8Br32 | 38.163 | 2 | −590.49854 |  | 0.1229 |
| VASP | r2scan+rvv10 | 600 | Ti8Br32 | 34.184 | 2 | −590.97671 | −0.006 | 0.0015 |
| VASP | r2scan+rvv10 | 600 | Ti8Br32 | 34.184 | 4 | −590.97827 | 0.026 | 0.0019 |
| VASP | r2scan+rvv10 (spin) | 500 | Ti2Cl8 | 28.034 | 9 | −94.36588 |  | 0.0853 |
| VASP | r2scan+rvv10 | 600 | Ti2Cl8 | 24.652 | 7 | −94.53747 | −0.017 | 0.0040 |
| VASP | r2scan+rvv10 | 600 | Ti2Cl8 | 24.459 | 8 | −94.53866 | 0.023 | 0.0045 |
| VASP | r2scan+rvv10 | 600 | Ti2Cl8 | 24.459 | 32 | −94.53924 | 0.150 | 0.0034 |
| VASP | r2scan+rvv10 (spin) | 500 | Ti2Br2Cl6 | 33.836 | 10 | −107.60960 |  | 0.0564 |
| VASP | r2scan+rvv10 | 600 | Ti2Br2Cl6 | 30.401 | 6 | −107.71948 | −0.014 | 0.0067 |
| VASP | r2scan+rvv10 | 600 | Ti2Br2Cl6 | 30.401 | 25 | −107.71940 | 0.058 | 0.0062 |
| VASP | r2scan+rvv10 (spin) | 500 | Ti4Cl16 | 32.491 | 6 | −188.58104 |  | 0.0439 |
| VASP | r2scan+rvv10 | 600 | Ti4Cl16 | 28.612 | 4 | −188.85053 | −0.004 | 0.0057 |
| VASP | r2scan+rvv10 | 600 | Ti4Cl16 | 28.612 | 15 | −188.84979 | 0.092 | 0.0081 |
| VASP | r2scan+rvv10 (spin) | 500 | Al1Cu19 | 11.595 | 6 | −207.71650 |  | 0.0703 |
| VASP | r2scan+rvv10 | 600 | Al1Cu19 | 11.416 | 10 | −207.83699 | 0.078 | 0.0049 |
| VASP | r2scan+rvv10 (spin) | 500 | Al1Cu19 | 11.416 | 20 | −208.02584 |  | 0.0254 |
| VASP | r2scan+rvv10 | 500 | Al1Cu19 | 11.416 | 20 | −208.02585 |  | 0.0237 |
| VASP | r2scan+rvv10 | 600 | Al1Cu19 | 11.416 | 40 | −207.76480 | −0.062 | 0.0222 |
| VASP | r2scan+rvv10 | 600 | Al1Cu19 | 11.404 | 40 | −207.84547 | 0.041 | 0.0057 |
| VASP | r2scan+rvv10 (spin) | 500 | Br4Cu3 | 24.373 | 6 | −86.81515 |  | 0.0419 |
| VASP | r2scan+rvv10 | 600 | Br4Cu3 | 23.673 | 8 | −86.79821 | 0.002 | 0.0011 |
| VASP | r2scan+rvv10 (spin) | 500 | Br4Cu3 | 23.673 | 10 | −86.76819 |  | 0.0186 |
| VASP | r2scan+rvv10 | 500 | Br4Cu3 | 23.673 | 10 | −86.76499 |  | 0.0056 |
| VASP | r2scan+rvv10 (spin) | 500 | Br4Cu3 | 23.673 | 18 | −86.76785 |  | 0.0176 |
| VASP | r2scan+rvv10 (spin) | 500 | Br8Cu6 | 23.673 | 13 | −173.54582 |  | 0.0093 |
| VASP | r2scan+rvv10 | 500 | Br4Cu3 | 23.673 | 14 | −86.76822 |  | 0.0040 |
| VASP | r2scan+rvv10 (spin) | 600 | Br4Cu3 | 23.673 | 20 | −86.77556 | 0.049 | 0.0066 |
| VASP | r2scan+rvv10 (spin) | 600 | Br4Cu3 | 23.673 | 20 | −86.77556 | 0.066 | 0.0067 |
| VASP | r2scan+rvv10 (spin) | 500 | Cu4Br4 | 26.969 | 8 | −97.07537 |  | 0.1746 |
| VASP | r2scan+rvv10 | 600 | Cu4Br4 | 24.253 | 8 | −97.15137 | −0.011 | 0.0057 |
| VASP | r2scan+rvv10 | 600 | Cu4Br4 | 24.152 | 8 | −97.15179 | 0.011 | 0.0045 |
| VASP | r2scan+rvv10 | 600 | Cu4Br4 | 24.152 | 34 | −97.15341 | −0.038 | 0.0045 |
| VASP | r2scan+rvv10 | 600 | Cu4Br4 | 24.152 | 24 | −97.15346 | −0.016 | 0.0044 |
